# A search for the first reaction for S1289: KRbTlV3Cl9

Its self-consistent runs, the preliminary ones and those for corrections included. Energies and band edges depend on the cutoff and k-points, and different programs and functionals share no zero
| Program | Functional | Cutoff (eV) | Cell | Å³/atom | k-points | Energy (eV) | Pressure (GPa) | Largest force (eV/Å) |
| --- | --- | --- | --- | --- | --- | --- | --- | --- |
| VASP | r2scan+rvv10 (spin) | 500 | K4V4Cl12 | 24.058 | 6 | −204.39058 |  | 0.0590 |
| VASP | r2scan+rvv10 (spin) | 600 | K4V4Cl12 | 23.016 | 5 | −204.56524 | 0.016 | 0.0013 |
| VASP | r2scan+rvv10 | 500 | K4V4Cl12 | 23.016 | 6 | −195.14836 |  | 1.2674 |
| VASP | r2scan+rvv10 (spin) | 500 | K4V4Cl12 | 23.016 | 6 | −204.47406 |  | 0.0079 |
| VASP | r2scan+rvv10 (spin) | 500 | K4V4Cl12 | 23.016 | 6 | −204.52095 |  | 0.1780 |
| VASP | r2scan+rvv10 (spin) | 500 | K4V4Cl12 | 23.016 | 6 | −204.47384 |  | 0.0045 |
| VASP | r2scan+rvv10 (spin) | 500 | K8V8Cl24 | 23.016 | 6 | −409.00773 |  | 0.1019 |
| VASP | r2scan+rvv10 (spin) | 500 | K4V4Cl12 | 23.016 | 8 | −204.47427 |  | 0.0088 |
| VASP | r2scan+rvv10 (spin) | 600 | K4V4Cl12 | 23.016 | 16 | −204.61325 | −0.016 | 0.1764 |
| VASP | r2scan+rvv10 (spin) | 500 | Rb2V2Cl6 | 27.621 | 6 | −117.65995 |  | 0.0023 |
| VASP | r2scan+rvv10 (spin) | 600 | Rb2V2Cl6 | 25.512 | 6 | −117.80917 | −0.013 | 0.0022 |
| VASP | r2scan+rvv10 | 500 | Rb2V2Cl6 | 25.512 | 6 | −113.56335 |  | 0.3745 |
| VASP | r2scan+rvv10 (spin) | 500 | Rb2V2Cl6 | 25.512 | 6 | −117.76266 |  | 0.0108 |
| VASP | r2scan+rvv10 (spin) | 500 | Rb2V2Cl6 | 25.512 | 6 | −118.05392 |  | 0.0095 |
| VASP | r2scan+rvv10 (spin) | 500 | Rb4V4Cl12 | 25.512 | 12 | −235.84569 |  | 0.5709 |
| VASP | r2scan+rvv10 (spin) | 500 | Rb2V2Cl6 | 25.512 | 12 | −117.76364 |  | 0.0109 |
| VASP | r2scan+rvv10 (spin) | 600 | Rb2V2Cl6 | 24.836 | 6 | −118.15012 | 0.018 | 0.0004 |
| VASP | r2scan+rvv10 (spin) | 500 | V2Tl2Cl6 | 25.691 | 6 | −186.52547 |  | 0.0070 |
| VASP | r2scan+rvv10 (spin) | 600 | V2Tl2Cl6 | 24.633 | 6 | −186.61075 | 0.014 | 0.0004 |
| VASP | r2scan+rvv10 | 500 | V2Tl2Cl6 | 24.633 | 6 | −182.46706 |  | 0.4292 |
| VASP | r2scan+rvv10 (spin) | 500 | V2Tl2Cl6 | 24.633 | 6 | −186.56206 |  | 0.0100 |
| VASP | r2scan+rvv10 (spin) | 500 | V2Tl2Cl6 | 24.633 | 6 | −186.85141 |  | 0.0097 |
| VASP | r2scan+rvv10 (spin) | 500 | V4Tl4Cl12 | 24.633 | 12 | −373.43407 |  | 0.5833 |
| VASP | r2scan+rvv10 (spin) | 500 | V2Tl2Cl6 | 24.633 | 12 | −186.55974 |  | 0.0125 |
| VASP | r2scan+rvv10 (spin) | 600 | V2Tl2Cl6 | 24.057 | 6 | −186.94861 | −0.001 | 0.0023 |
| VASP | r2scan+rvv10 (spin) | 600 | V2Tl2Cl6 | 24.057 | 15 | −186.94676 | 0.090 | 0.0002 |
| VASP | r2scan+rvv10 | 600 | O1H2 | 650.000 | 1 | −15.06426 | −0.002 | 0.0012 |
| VASP | r2scan+rvv10 | 600 | O1H2 | 650.000 | 1 | −15.06427 | −0.002 | 0.0012 |
| VASP | r2scan+rvv10 (spin) | 500 | H24O12 | 7.553 | 6 | −189.25167 |  | 0.1471 |
| VASP | r2scan+rvv10 | 600 | H24O12 | 7.623 | 6 | −189.36414 | 0.038 | 0.0126 |
| VASP | r2scan+rvv10 | 600 | H24O12 | 7.623 | 16 | −189.36403 | −0.232 | 0.0126 |
| VASP | r2scan+rvv10 (spin) | 500 | H24O12 | 7.799 | 6 | −189.14530 |  | 0.1302 |
| VASP | r2scan+rvv10 | 600 | H24O12 | 7.701 | 6 | −189.29033 | 0.054 | 0.0072 |
| VASP | r2scan+rvv10 | 600 | H24O12 | 7.701 | 18 | −189.29000 | −0.189 | 0.0077 |
| VASP | r2scan+rvv10 (spin) | 500 | H8O4 | 6.227 | 12 | −63.04217 |  | 0.1829 |
| VASP | r2scan+rvv10 | 600 | H8O4 | 6.064 | 12 | −63.09340 | 0.126 | 0.0226 |
| VASP | r2scan+rvv10 | 600 | H8O4 | 6.064 | 40 | −63.09294 | −0.169 | 0.0225 |
| VASP | r2scan+rvv10 (spin) | 500 | K8V2Cl12 | 27.751 | 6 | −213.08651 |  | 0.0601 |
| VASP | r2scan+rvv10 (spin) | 600 | K8V2Cl12 | 26.789 | 4 | −213.21062 | 0.002 | 0.0020 |
| VASP | r2scan+rvv10 | 500 | K8V2Cl12 | 26.789 | 6 | −207.57199 |  | 0.2328 |
| VASP | r2scan+rvv10 (spin) | 500 | K8V2Cl12 | 26.789 | 6 | −213.14607 |  | 0.0055 |
| VASP | r2scan+rvv10 (spin) | 500 | K8V2Cl12 | 26.789 | 6 | −213.14687 |  | 0.0040 |
| VASP | r2scan+rvv10 (spin) | 600 | K8V2Cl12 | 26.789 | 8 | −213.21062 | 0.049 | 0.0021 |
| VASP | r2scan+rvv10 (spin) | 500 | H4Cl2O2V1 | 13.634 | 16 | −64.19642 |  | 0.0654 |
| VASP | r2scan+rvv10 (spin) | 600 | H4Cl2O2V1 | 12.181 | 12 | −64.32051 | 0.014 | 0.0096 |
| VASP | r2scan+rvv10 (spin) | 600 | H4Cl2O2V1 | 12.187 | 14 | −64.32086 | −0.018 | 0.0023 |
| VASP | r2scan+rvv10 | 500 | H4Cl2O2V1 | 12.187 | 16 | −61.91566 |  | 0.6745 |
| VASP | r2scan+rvv10 (spin) | 500 | H4Cl2O2V1 | 12.187 | 16 | −64.28167 |  | 0.0735 |
| VASP | r2scan+rvv10 (spin) | 500 | H8Cl4O4V2 | 12.187 | 11 | −128.60959 |  | 0.0849 |
| VASP | r2scan+rvv10 (spin) | 500 | H4Cl2O2V1 | 12.187 | 20 | −64.28158 |  | 0.0739 |
| VASP | r2scan+rvv10 (spin) | 500 | H8Cl4O4V2 | 12.187 | 13 | −128.62081 |  | 0.0848 |
| VASP | r2scan+rvv10 (spin) | 500 | H4Cl2O2V1 | 12.187 | 20 | −64.28270 |  | 0.0720 |
| VASP | r2scan+rvv10 (spin) | 500 | H8Cl4O4V2 | 12.187 | 11 | −128.57025 |  | 0.0840 |
| VASP | r2scan+rvv10 (spin) | 500 | H4Cl2O2V1 | 12.187 | 16 | −64.28306 |  | 0.0732 |
| VASP | r2scan+rvv10 (spin) | 600 | H8Cl4O4V2 | 12.187 | 50 | −128.69639 | −0.278 | 0.0516 |
| VASP | r2scan+rvv10 (spin) | 500 | H4Cl2O2V1 | 13.634 | 65 | −64.19147 |  | 0.0648 |
| VASP | r2scan+rvv10 (spin) | 500 | H8Cl4O4V2 | 13.634 | 40 | −128.41675 |  | 0.0362 |
| VASP | r2scan+rvv10 (spin) | 500 | H4Cl2O2V1 | 13.634 | 75 | −64.19608 |  | 0.0652 |
| VASP | r2scan+rvv10 (spin) | 500 | V1Cl2 | 23.283 | 12 | −32.47643 |  | 0.0186 |
| VASP | r2scan+rvv10 (spin) | 600 | V1Cl2 | 21.548 | 12 | −32.51724 | 0.001 | 0.0000 |
| VASP | r2scan+rvv10 (spin) | 600 | V1Cl2 | 21.509 | 12 | −32.51723 | 0.005 | 0.0009 |
| VASP | r2scan+rvv10 | 500 | V1Cl2 | 21.509 | 17 | −30.47565 |  | 0.1478 |
| VASP | r2scan+rvv10 (spin) | 500 | V1Cl2 | 21.509 | 17 | −32.49703 |  | 0.0064 |
| VASP | r2scan+rvv10 (spin) | 500 | V2Cl4 | 21.509 | 25 | −65.06711 |  | 0.1052 |
| VASP | r2scan+rvv10 (spin) | 500 | V1Cl2 | 21.509 | 24 | −32.49769 |  | 0.0065 |
| VASP | r2scan+rvv10 (spin) | 500 | V2Cl4 | 21.509 | 10 | −64.99311 |  | 0.0052 |
| VASP | r2scan+rvv10 (spin) | 500 | V2Cl4 | 21.509 | 28 | −65.06648 |  | 0.1031 |
| VASP | r2scan+rvv10 (spin) | 500 | V4Cl8 | 21.509 | 13 | −130.13439 |  | 0.1043 |
| VASP | r2scan+rvv10 (spin) | 600 | V2Cl4 | 21.079 | 9 | −65.14291 | 0.013 | 0.0021 |
| VASP | r2scan+rvv10 (spin) | 500 | H36Cl4O16 | 9.256 | 7 | −295.99310 |  | 0.1437 |
| VASP | r2scan+rvv10 | 600 | H36Cl4O16 | 8.601 | 6 | −296.27605 | −0.022 | 0.0115 |
| VASP | r2scan+rvv10 | 600 | H36Cl4O16 | 8.601 | 26 | −296.27695 | −0.146 | 0.0116 |
| VASP | r2scan+rvv10 (spin) | 500 | K5V3Cl12 | 26.712 | 6 | −197.61013 |  | 0.0609 |
| VASP | r2scan+rvv10 (spin) | 600 | K5V3Cl12 | 25.269 | 8 | −197.82407 | −0.006 | 0.0030 |
| VASP | r2scan+rvv10 | 500 | K5V3Cl12 | 25.269 | 12 | −191.20398 |  | 0.2025 |
| VASP | r2scan+rvv10 (spin) | 500 | K5V3Cl12 | 25.269 | 12 | −197.75108 |  | 0.0075 |
| VASP | r2scan+rvv10 (spin) | 500 | K5V3Cl12 | 25.269 | 16 | −197.74960 |  | 0.0078 |
| VASP | r2scan+rvv10 (spin) | 500 | K10V6Cl24 | 25.269 | 9 | −395.25072 |  | 0.1059 |
| VASP | r2scan+rvv10 (spin) | 500 | K5V3Cl12 | 25.269 | 15 | −197.75248 |  | 0.0072 |
| VASP | r2scan+rvv10 (spin) | 600 | K5V3Cl12 | 25.269 | 24 | −197.82698 | 0.049 | 0.0047 |
| VASP | r2scan+rvv10 (spin) | 500 | V4H4O8 | 8.251 | 14 | −156.74922 |  | 0.3295 |
| VASP | r2scan+rvv10 (spin) | 600 | V4H4O8 | 8.093 | 26 | −156.95494 | 0.024 | 0.0046 |
| VASP | r2scan+rvv10 | 500 | V4H4O8 | 8.093 | 40 | −153.59397 |  | 2.1920 |
| VASP | r2scan+rvv10 (spin) | 500 | V4H4O8 | 8.093 | 40 | −156.88712 |  | 0.0566 |
| VASP | r2scan+rvv10 (spin) | 500 | V4H4O8 | 8.093 | 40 | −156.30049 |  | 0.9719 |
| VASP | r2scan+rvv10 (spin) | 500 | V4H4O8 | 8.093 | 40 | −156.47319 |  | 0.4962 |
| VASP | r2scan+rvv10 (spin) | 500 | V8H8O16 | 8.093 | 31 | −312.80790 |  | 0.6585 |
| VASP | r2scan+rvv10 (spin) | 500 | V4H4O8 | 8.093 | 42 | −156.88784 |  | 0.0555 |
| VASP | r2scan+rvv10 (spin) | 500 | V4H4O8 | 8.093 | 40 | −156.31595 |  | 0.7468 |
| VASP | r2scan+rvv10 (spin) | 500 | V8H8O16 | 8.093 | 22 | −313.74811 |  | 0.0588 |
| VASP | r2scan+rvv10 (spin) | 500 | V4H4O8 | 8.093 | 42 | −156.88708 |  | 0.0571 |
| VASP | r2scan+rvv10 (spin) | 600 | V4H4O8 | 8.122 | 15 | −156.63923 | 0.005 | 0.0144 |
| VASP | r2scan+rvv10 | 600 | V4H4O8 | 7.752 | 26 | −155.03037 | −0.039 | 0.0092 |
| VASP | r2scan+rvv10 (spin) | 600 | V4H4O8 | 8.093 | 113 | −156.95763 | −0.024 | 0.0135 |
| VASP | r2scan+rvv10 (spin) | 500 | H14Cl2O6 | 9.798 | 10 | −116.42924 |  | 0.1482 |
| VASP | r2scan+rvv10 | 600 | H14Cl2O6 | 9.230 | 10 | −116.52120 | −0.005 | 0.0240 |
| VASP | r2scan+rvv10 | 600 | H14Cl2O6 | 9.230 | 33 | −116.52140 | −0.115 | 0.0243 |
| VASP | r2scan+rvv10 (spin) | 500 | V4H12O12 | 7.835 | 6 | −219.72035 |  | 0.3359 |
| VASP | r2scan+rvv10 (spin) | 600 | V4H12O12 | 7.604 | 10 | −219.92498 | 0.099 | 0.0111 |
| VASP | r2scan+rvv10 | 500 | V4H12O12 | 7.604 | 23 | −214.09589 |  | 0.5310 |
| VASP | r2scan+rvv10 (spin) | 500 | V4H12O12 | 7.604 | 23 | −219.82490 |  | 0.0630 |
| VASP | r2scan+rvv10 (spin) | 500 | V4H12O12 | 7.604 | 23 | −219.71779 |  | 0.1790 |
| VASP | r2scan+rvv10 (spin) | 500 | V4H12O12 | 7.604 | 63 | −219.91387 |  | 0.3977 |
| VASP | r2scan+rvv10 (spin) | 500 | V4H12O12 | 7.602 | 28 | −219.93382 |  | 0.4871 |
| VASP | r2scan+rvv10 (spin) | 500 | V4H12O12 | 7.604 | 12 | −219.82336 |  | 0.0635 |
| VASP | r2scan+rvv10 (spin) | 500 | V4H12O12 | 7.602 | 28 | −219.93866 |  | 0.4181 |
| VASP | r2scan+rvv10 (spin) | 500 | V4H12O12 | 7.602 | 28 | −219.84861 |  | 0.5121 |
| VASP | r2scan+rvv10 (spin) | 500 | V4H12O12 | 7.602 | 28 | −219.85707 |  | 0.4252 |
| VASP | r2scan+rvv10 (spin) | 600 | V4H12O12 | 7.616 | 14 | −220.05164 | 0.060 | 0.0097 |
| VASP | r2scan+rvv10 (spin) | 600 | V4H12O12 | 7.615 | 14 | −220.09796 | −0.002 | 0.0288 |
| VASP | r2scan+rvv10 (spin) | 600 | V4H12O12 | 7.616 | 50 | −220.05239 | 0.016 | 0.0076 |
| VASP | r2scan+rvv10 (spin) | 600 | V4H12O12 | 7.615 | 50 | −220.09859 | 0.019 | 0.0296 |
| VASP | r2scan+rvv10 (spin) | 500 | V4H12O12 | 7.615 | 26 | −219.99446 |  | 0.0727 |
| VASP | r2scan+rvv10 (spin) | 500 | V4H12O12 | 7.615 | 26 | −219.91477 |  | 0.1012 |
| VASP | r2scan+rvv10 (spin) | 500 | V4H12O12 | 7.615 | 26 | −219.90599 |  | 0.1245 |
| VASP | r2scan+rvv10 (spin) | 500 | V4H12O12 | 7.615 | 26 | −219.94370 |  | 0.1214 |
| VASP | r2scan+rvv10 (spin) | 500 | V4H12O12 | 7.615 | 26 | −219.92053 |  | 0.1375 |
